# Self-consistent phonons for S1: ZrBClO3

Its self-consistent runs, the preliminary ones and those for corrections included. Energies and band edges depend on the cutoff and k-points, and different programs and functionals share no zero. A gap that is reported also takes in k-points off these meshes
| Program | Functional | Cutoff (eV) | Cell | Å³/atom | k-points | Energy (eV) | Band edges on its mesh (eV) | Pressure (GPa) | Largest force (eV/Å) |
| --- | --- | --- | --- | --- | --- | --- | --- | --- | --- |
| Our DFT code | r2scan+rvv10 | 500 | Zr4B4O12Cl4 | 14.894 | 12 | −28589.42952 | 3.8818 8.1575 | 0.048 | 0.1000 |
| Our DFT code | r2scan+rvv10 | 500 | Zr4B4O12Cl4 | 14.870 | 12 | −28589.43051 | 3.9004 8.1820 | 0.001 | 0.0041 |
| Our DFT code | r2scan+rvv10 | 500 | Zr4B4O12Cl4 | 14.870 | 30 | −28589.43048 | 3.9004 8.1887 | 0.001 | 0.0041 |
| Our DFT code | r2scan+rvv10 | 500 | Zr4B4O12Cl4 | 14.870 | 8 | −28589.43052 | 3.8093 8.2159 | 0.000 | 0.0044 |
| Our DFT code | r2scan+rvv10 | 500 | Zr8B8O24Cl8 | 14.959 | 4 | −57175.48371 | 3.8763 8.0044 | 1.704 | 5.2714 |
| Our DFT code | r2scan+rvv10 | 500 | Zr8B8O24Cl8 | 14.959 | 4 | −57176.38224 | 3.8933 7.9554 | −1.241 | 4.3710 |
| Our DFT code | r2scan+rvv10 | 500 | Zr8B8O24Cl8 | 14.959 | 4 | −57175.70353 | 3.9321 7.9588 | −0.155 | 4.1842 |
| Our DFT code | r2scan+rvv10 | 500 | Zr8B8O24Cl8 | 14.959 | 4 | −57176.51118 | 3.8781 7.8971 | −1.692 | 2.8138 |
| Our DFT code | r2scan+rvv10 | 500 | Zr8B8O24Cl8 | 14.959 | 4 | −57175.78496 | 4.0098 7.8992 | −1.222 | 3.6256 |
| Our DFT code | r2scan+rvv10 | 500 | Zr8B8O24Cl8 | 14.959 | 4 | −57176.19667 | 3.8447 7.9898 | −0.838 | 5.1949 |
| Our DFT code | r2scan+rvv10 | 500 | Zr8B8O24Cl8 | 14.959 | 4 | −57175.59442 | 4.2503 7.9528 | −0.616 | 5.5296 |
| Our DFT code | r2scan+rvv10 | 500 | Zr8B8O24Cl8 | 14.959 | 4 | −57176.27080 | 3.8368 8.0226 | −0.507 | 3.9064 |
| Our DFT code | r2scan+rvv10 | 500 | Zr8B8O24Cl8 | 14.959 | 4 | −57176.25350 | 4.0985 7.9767 | −1.365 | 4.7763 |
| Our DFT code | r2scan+rvv10 | 500 | Zr8B8O24Cl8 | 14.959 | 4 | −57176.69798 | 3.8566 8.1178 | 0.538 | 5.0399 |
| Our DFT code | r2scan+rvv10 | 500 | Zr8B8O24Cl8 | 14.959 | 4 | −57176.41507 | 3.8940 7.9897 | −0.109 | 4.5305 |
| Our DFT code | r2scan+rvv10 | 500 | Zr8B8O24Cl8 | 14.959 | 4 | −57174.89167 | 4.0154 7.9949 | 0.330 | 7.9861 |
| Our DFT code | r2scan+rvv10 | 500 | Zr8B8O24Cl8 | 14.959 | 4 | −57176.06596 | 3.8811 8.0728 | −1.393 | 3.9531 |
| Our DFT code | r2scan+rvv10 | 500 | Zr8B8O24Cl8 | 14.959 | 4 | −57175.63854 | 3.8555 8.0165 | −0.644 | 5.5675 |
